# A search for the first reaction for F1-1: TaBi6SbF40

Its self-consistent runs, the preliminary ones and those for corrections included. Energies and band edges depend on the cutoff and k-points, and different programs and functionals share no zero
| Program | Functional | Cutoff (eV) | Cell | Å³/atom | k-points | Energy (eV) | Pressure (GPa) | Largest force (eV/Å) |
| --- | --- | --- | --- | --- | --- | --- | --- | --- |
| VASP | r2scan+rvv10 (spin) | 500 | Bi1F5 | 15.939 | 9 | −83.63729 |  | 0.0761 |
| VASP | r2scan+rvv10 | 600 | Bi1F5 | 14.090 | 9 | −83.69603 | −0.001 | 0.0054 |
| VASP | r2scan+rvv10 | 600 | Bi1F5 | 14.090 | 42 | −83.69678 | −0.023 | 0.0066 |
| VASP | r2scan+rvv10 (spin) | 500 | Ta4F20 | 15.264 | 8 | −342.43055 |  | 0.1129 |
| VASP | r2scan+rvv10 | 600 | Ta4F20 | 13.170 | 6 | −342.61875 | 0.037 | 0.0052 |
| VASP | r2scan+rvv10 | 600 | Ta4F20 | 13.170 | 24 | −342.61932 | 0.049 | 0.0048 |
| VASP | r2scan+rvv10 (spin) | 500 | Sb3Bi1F20 | 15.453 | 8 | −245.15106 |  | 0.1568 |
| VASP | r2scan+rvv10 | 600 | Sb3Bi1F20 | 13.288 | 6 | −245.37985 | 0.013 | 0.0089 |
| VASP | r2scan+rvv10 | 600 | Sb3Bi1F20 | 13.320 | 6 | −245.38111 | −0.036 | 0.0146 |
| VASP | r2scan+rvv10 | 600 | Sb3Bi1F20 | 13.320 | 24 | −245.38088 | −0.080 | 0.0149 |
| VASP | r2scan+rvv10 (spin) | 500 | Bi4F12 | 13.817 | 10 | −307.77685 |  | 0.0333 |
| VASP | r2scan+rvv10 | 600 | Bi4F12 | 13.250 | 9 | −307.81409 | −0.004 | 0.0356 |
| VASP | r2scan+rvv10 | 600 | Bi4F12 | 13.240 | 9 | −307.81113 | 0.097 | 0.0050 |
| VASP | r2scan+rvv10 | 600 | Bi4F12 | 13.240 | 24 | −307.81214 | 0.005 | 0.0054 |
| VASP | r2scan+rvv10 (spin) | 500 | O4F2 | 14.758 | 31 | −28.83843 |  | 0.2296 |
| VASP | r2scan+rvv10 | 600 | O4F2 | 12.357 | 26 | −28.93046 | −0.022 | 0.0283 |
| VASP | r2scan+rvv10 | 600 | O4F2 | 12.371 | 31 | −28.93086 | −0.003 | 0.0221 |
| VASP | r2scan+rvv10 | 600 | O4F2 | 12.371 | 158 | −28.93089 | −0.056 | 0.0213 |
| VASP | r2scan+rvv10 (spin) | 500 | F24O8Sb4 | 13.734 | 4 | −276.20904 |  | 1.0447 |
| VASP | r2scan+rvv10 (spin) | 600 | F24O8Sb4 | 13.290 | 4 | −276.25761 | 0.026 | 0.0119 |
| VASP | r2scan+rvv10 | 500 | F24O8Sb4 | 13.290 | 4 | −274.33720 |  | 0.1012 |
| VASP | r2scan+rvv10 (spin) | 500 | F24O8Sb4 | 13.290 | 4 | −276.27386 |  | 0.2063 |
| VASP | r2scan+rvv10 (spin) | 500 | F24O8Sb4 | 13.290 | 8 | −276.88046 |  | 0.5566 |
| VASP | r2scan+rvv10 (spin) | 600 | F24O8Sb4 | 13.269 | 8 | −277.53637 | −0.019 | 0.0124 |
| VASP | r2scan+rvv10 (spin) | 600 | F24O8Sb4 | 13.269 | 12 | −277.53694 | −0.150 | 0.0130 |
| VASP | r2scan+rvv10 (spin) | 500 | Bi2O4F12 | 15.285 | 11 | −196.48407 |  | 0.6085 |
| VASP | r2scan+rvv10 (spin) | 600 | Bi2O4F12 | 13.548 | 7 | −197.64666 | 0.028 | 0.5202 |
| VASP | r2scan+rvv10 (spin) | 600 | Bi2O4F12 | 13.509 | 7 | −197.66169 | −0.017 | 0.0205 |
| VASP | r2scan+rvv10 | 500 | Bi2O4F12 | 13.509 | 13 | −196.30256 |  | 0.5076 |
| VASP | r2scan+rvv10 (spin) | 500 | Bi2O4F12 | 13.509 | 13 | −197.65305 |  | 0.2039 |
| VASP | r2scan+rvv10 (spin) | 500 | Bi2O4F12 | 13.509 | 13 | −197.65423 |  | 0.2041 |
| VASP | r2scan+rvv10 (spin) | 500 | Bi4O8F24 | 13.509 | 7 | −395.33856 |  | 0.2007 |
| VASP | r2scan+rvv10 (spin) | 500 | Bi2O4F12 | 13.509 | 13 | −197.65305 |  | 0.2022 |
| VASP | r2scan+rvv10 (spin) | 600 | Bi2O4F12 | 13.509 | 43 | −197.66212 | −0.111 | 0.0266 |
| VASP | r2scan+rvv10 (spin) | 500 | Bi2O4F12 | 15.285 | 26 | −196.48650 |  | 0.6080 |
| VASP | r2scan+rvv10 (spin) | 500 | Bi2O4F12 | 15.285 | 26 | −196.48579 |  | 0.6072 |
| VASP | r2scan+rvv10 (spin) | 500 | Bi4O8F24 | 15.285 | 18 | −392.97780 |  | 0.6088 |
| VASP | r2scan+rvv10 (spin) | 500 | Bi2O4F12 | 15.285 | 36 | −196.48594 |  | 0.6079 |
| VASP | r2scan+rvv10 (spin) | 500 | Bi2O4F12 | 15.285 | 26 | −196.48651 |  | 0.6086 |
| VASP | r2scan+rvv10 (spin) | 500 | Ta2Bi2F16 | 15.062 | 10 | −325.03371 |  | 0.0882 |
| VASP | r2scan+rvv10 | 600 | Ta2Bi2F16 | 14.572 | 6 | −325.02442 | 0.009 | 0.0052 |
| VASP | r2scan+rvv10 | 600 | Ta2Bi2F16 | 14.572 | 26 | −325.02580 | −0.016 | 0.0052 |
| VASP | r2scan+rvv10 (spin) | 500 | Sb4O8F24 | 14.534 | 4 | −259.31212 |  | 0.5195 |
| VASP | r2scan+rvv10 (spin) | 600 | Sb4O8F24 | 12.866 | 3 | −259.89571 | −0.019 | 0.0073 |
| VASP | r2scan+rvv10 | 500 | Sb4O8F24 | 12.866 | 4 | −244.87349 |  | 5.7795 |
| VASP | r2scan+rvv10 (spin) | 500 | Sb4O8F24 | 12.866 | 4 | −259.98017 |  | 0.0086 |
| VASP | r2scan+rvv10 (spin) | 500 | Sb4O8F24 | 12.866 | 8 | −255.93954 |  | 0.9815 |
| VASP | r2scan+rvv10 (spin) | 500 | Sb4O8F24 | 12.866 | 4 | −254.96963 |  | 0.9594 |
| VASP | r2scan+rvv10 (spin) | 500 | Sb4O8F24 | 12.866 | 8 | −259.95814 |  | 0.0103 |
| VASP | r2scan+rvv10 | 600 | Sb4O8F24 | 13.109 | 3 | −274.33107 | −0.024 | 0.0037 |
| VASP | r2scan+rvv10 | 600 | Sb4O8F24 | 13.128 | 4 | −274.33253 | −0.024 | 0.0036 |
| VASP | r2scan+rvv10 | 600 | Sb4O8F24 | 13.128 | 11 | −274.33351 | −0.048 | 0.0015 |
| VASP | r2scan+rvv10 (spin) | 600 | Sb4O8F24 | 12.866 | 8 | −259.89457 | 0.059 | 0.0069 |
| VASP | r2scan+rvv10 (spin) | 500 | Sb4O8F24 | 13.128 | 4 | −276.23648 |  | 0.2633 |
| VASP | r2scan+rvv10 (spin) | 500 | Sb4O8F24 | 13.128 | 8 | −276.85094 |  | 0.5506 |
| VASP | r2scan+rvv10 (spin) | 600 | Sb4O8F24 | 13.233 | 8 | −277.53777 | −0.012 | 0.0023 |
| VASP | r2scan+rvv10 (spin) | 600 | Sb4O8F24 | 13.233 | 12 | −277.53851 | −0.058 | 0.0031 |
| VASP | r2scan+rvv10 (spin) | 500 | Sb2Bi2F16 | 14.417 | 14 | −262.16200 |  | 0.1625 |
| VASP | r2scan+rvv10 | 600 | Sb2Bi2F16 | 14.299 | 7 | −262.17022 | 0.084 | 0.0365 |
| VASP | r2scan+rvv10 | 600 | Sb2Bi2F16 | 14.299 | 38 | −262.17057 | 0.078 | 0.0385 |
| VASP | r2scan+rvv10 (spin) | 500 | O4F8 | 16.474 | 12 | −45.54523 |  | 0.0523 |
| VASP | r2scan+rvv10 | 600 | O4F8 | 13.053 | 8 | −45.67099 | −0.086 | 0.0248 |
| VASP | r2scan+rvv10 | 600 | O4F8 | 13.024 | 10 | −45.67106 | −0.006 | 0.0050 |
| VASP | r2scan+rvv10 | 600 | O4F8 | 13.024 | 36 | −45.67118 | −0.081 | 0.0047 |
